# The linear electro-optic effect: Ba12Mg7Be2As6Cl24, polymorph F1

The nominal charges in Ba12Mg7Be2As6Cl24 are Ba +2, Mg +2, Be +2, As -3 and Cl -1.

The state of this polymorph that was run is F1-1.

The modes are from r²SCAN+rVV10, and the response to a field from r²SCAN, in our DFT code.

A field changes the inverse of ε∞ by r times the field, which is the linear electro-optic effect. In a field too fast for the crystal to change its shape, r has two parts. The electrons' is −4d/n⁴ along a principal axis, from the second-harmonic tensor d that was calculated with the piezoelectricity. In pm/V, with the light's pairs xx, yy, zz, yz, xz and xy as rows and the field along x, y and z as columns, it is:

```
 0.159   0.200  -0.017
-0.328   0.446  -0.079
 0.085  -0.098   0.133
-0.048  -0.099  -0.082
-0.020  -0.049   0.073
 0.195  -0.335  -0.043
```

The ions' part comes from modes that both carry a dipole p and have a Raman tensor R. A field E moves the mode by p·E/ω², which changes ε∞ by 4πR/V times that. The dipoles and tensors are those calculated for the infrared and Raman spectra. Each mode gives the following to r₁₁, the largest entry of the whole, and to its own largest entry, in pm/V:

| cm⁻¹ | Symmetry | Size of p (e/√amu) | Size of R (Å²/√amu) | To r₁₁ | Its largest |
| --- | --- | --- | --- | --- | --- |
| 28.7 | A | 0.0657 | 0.294 | 0.2143 | 0.2143 |
| 30.7 | A | 0.0523 | 0.561 | 0.3961 | 0.3961 |
| 32.5 | A | 0.1464 | 0.108 | -0.0731 | 0.1750 |
| 34.1 | A | 0.0883 | 0.400 | -0.1465 | 0.3209 |
| 38.6 | A | 0.0535 | 0.279 | 0.0605 | 0.0854 |
| 40.8 | A | 0.0563 | 0.092 | 0.0222 | 0.0303 |
| 41.8 | A | 0.1467 | 0.154 | -0.0265 | 0.1446 |
| 45.1 | A | 0.1607 | 0.320 | 0.0229 | 0.2675 |
| 46.9 | A | 0.1279 | 0.158 | 0.0087 | 0.0715 |
| 50.1 | A | 0.0423 | 0.236 | -0.0292 | 0.0292 |
| 51.3 | A | 0.1265 | 0.255 | 0.0964 | 0.1223 |
| 53.9 | A | 0.1346 | 0.221 | -0.0207 | 0.1744 |
| 54.5 | A | 0.1102 | 0.197 | -0.0412 | 0.0475 |
| 55.2 | A | 0.1571 | 0.065 | -0.0024 | 0.0258 |
| 56.1 | A | 0.1662 | 0.204 | -0.0154 | 0.1297 |
| 56.5 | A | 0.1494 | 0.233 | -0.0005 | 0.0594 |
| 58.0 | A | 0.1162 | 0.411 | -0.0397 | 0.0934 |
| 58.9 | A | 0.1694 | 0.221 | 0.0056 | 0.0800 |
| 61.6 | A | 0.0708 | 0.137 | 0.0087 | 0.0214 |
| 62.8 | A | 0.0734 | 0.195 | 0.0045 | 0.0267 |
| 65.1 | A | 0.0974 | 0.161 | 0.0101 | 0.0295 |
| 65.5 | A | 0.1419 | 0.241 | -0.0021 | 0.0690 |
| 66.4 | A | 0.0365 | 0.127 | -0.0009 | 0.0073 |
| 67.3 | A | 0.0413 | 0.451 | -0.0041 | 0.0437 |
| 70.1 | A | 0.0826 | 0.155 | -0.0112 | 0.0184 |
| 71.0 | A | 0.0788 | 0.329 | -0.0061 | 0.0494 |
| 72.4 | A | 0.1656 | 0.189 | 0.0509 | 0.0509 |
| 72.8 | A | 0.1470 | 0.279 | 0.0127 | 0.0595 |
| 73.4 | A | 0.1741 | 0.276 | 0.0133 | 0.1075 |
| 74.0 | A | 0.1678 | 0.378 | -0.1524 | 0.1524 |
| 76.3 | A | 0.1160 | 0.583 | 0.0802 | 0.0932 |
| 78.4 | A | 0.1528 | 0.382 | -0.0297 | 0.0863 |
| 82.3 | A | 0.1214 | 0.362 | 0.0016 | 0.0403 |
| 84.0 | A | 0.1928 | 0.566 | -0.0759 | 0.0975 |
| 84.4 | A | 0.1495 | 0.273 | -0.0055 | 0.0525 |
| 86.4 | A | 0.1336 | 0.812 | -0.1279 | 0.1279 |
| 88.9 | A | 0.1248 | 0.741 | 0.1159 | 0.1159 |
| 91.5 | A | 0.2437 | 0.373 | -0.0091 | 0.0879 |
| 93.1 | A | 0.1478 | 0.479 | -0.0627 | 0.0627 |
| 96.2 | A | 0.0944 | 0.235 | 0.0007 | 0.0136 |
| 96.6 | A | 0.1562 | 0.344 | -0.0057 | 0.0584 |
| 98.4 | A | 0.1566 | 0.976 | -0.0637 | 0.1574 |
| 99.2 | A | 0.0530 | 0.336 | 0.0006 | 0.0139 |
| 100.3 | A | 0.1761 | 0.515 | 0.0533 | 0.0571 |
| 101.6 | A | 0.2366 | 0.396 | 0.0073 | 0.0631 |
| 102.9 | A | 0.2502 | 0.780 | 0.0596 | 0.1564 |
| 104.3 | A | 0.2212 | 0.301 | 0.0562 | 0.0601 |
| 105.7 | A | 0.1311 | 0.383 | -0.0042 | 0.0511 |
| 106.7 | A | 0.0829 | 0.959 | -0.0009 | 0.0603 |
| 108.3 | A | 0.1282 | 0.305 | 0.0209 | 0.0209 |
| 109.9 | A | 0.3244 | 0.513 | -0.1199 | 0.1199 |
| 111.1 | A | 0.0820 | 0.290 | -0.0026 | 0.0147 |
| 112.0 | A | 0.1443 | 0.739 | -0.0652 | 0.0652 |
| 113.0 | A | 0.1627 | 0.312 | -0.0053 | 0.0259 |
| 114.8 | A | 0.1492 | 0.828 | -0.0694 | 0.0915 |
| 115.9 | A | 0.2525 | 0.496 | 0.0683 | 0.0683 |
| 116.0 | A | 0.2317 | 0.812 | 0.0840 | 0.0840 |
| 117.9 | A | 0.1428 | 0.223 | 0.0073 | 0.0164 |
| 119.5 | A | 0.2491 | 0.406 | 0.0351 | 0.0523 |
| 120.5 | A | 0.2385 | 0.648 | 0.0387 | 0.0937 |
| 121.9 | A | 0.1763 | 0.277 | -0.0022 | 0.0220 |
| 123.3 | A | 0.2782 | 0.237 | -0.0008 | 0.0442 |
| 123.8 | A | 0.2831 | 0.399 | -0.0024 | 0.0621 |
| 126.3 | A | 0.3797 | 0.630 | -0.0051 | 0.1299 |
| 127.1 | A | 0.3164 | 0.500 | -0.0164 | 0.0700 |
| 128.7 | A | 0.2668 | 0.185 | 0.0113 | 0.0183 |
| 129.4 | A | 0.2142 | 0.508 | -0.0121 | 0.0496 |
| 131.1 | A | 0.3988 | 1.025 | 0.0778 | 0.2725 |
| 131.3 | A | 0.2585 | 0.712 | -0.0323 | 0.0668 |
| 132.8 | A | 0.2461 | 0.671 | 0.0314 | 0.0640 |
| 134.4 | A | 0.3524 | 0.395 | -0.0706 | 0.0706 |
| 136.5 | A | 0.1881 | 0.616 | -0.0007 | 0.0778 |
| 137.8 | A | 0.3171 | 0.172 | 0.0000 | 0.0270 |
| 138.5 | A | 0.6002 | 0.661 | -0.0268 | 0.1850 |
| 140.6 | A | 0.3726 | 0.598 | 0.0464 | 0.1164 |
| 140.7 | A | 0.2296 | 1.066 | 0.0304 | 0.0638 |
| 142.3 | A | 0.6268 | 0.421 | -0.0481 | 0.1088 |
| 142.7 | A | 0.2390 | 0.566 | -0.0171 | 0.0360 |
| 145.0 | A | 0.0869 | 0.638 | 0.0142 | 0.0296 |
| 145.9 | A | 0.4641 | 0.527 | 0.0014 | 0.0972 |
| 147.3 | A | 0.3184 | 1.013 | 0.0436 | 0.0960 |
| 147.5 | A | 0.1699 | 0.764 | -0.0150 | 0.0566 |
| 149.7 | A | 0.2564 | 1.945 | -0.0836 | 0.1520 |
| 151.2 | A | 0.3469 | 1.818 | 0.1693 | 0.1976 |
| 153.3 | A | 0.4470 | 0.845 | 0.0498 | 0.1679 |
| 155.9 | A | 0.5492 | 1.767 | -0.1030 | 0.3641 |
| 157.6 | A | 0.0491 | 0.767 | 0.0027 | 0.0092 |
| 158.0 | A | 0.3085 | 0.611 | -0.0141 | 0.0641 |
| 159.9 | A | 0.1980 | 1.757 | 0.0632 | 0.1321 |
| 160.9 | A | 0.5378 | 1.409 | 0.0326 | 0.3293 |
| 162.8 | A | 0.5796 | 1.004 | -0.0069 | 0.2106 |
| 163.5 | A | 0.2607 | 2.152 | -0.1673 | 0.1673 |
| 165.1 | A | 0.1985 | 0.840 | -0.0275 | 0.0670 |
| 165.5 | A | 0.2014 | 0.756 | 0.0110 | 0.0590 |
| 167.1 | A | 0.2707 | 0.643 | 0.0108 | 0.0544 |
| 167.4 | A | 0.0821 | 0.874 | 0.0027 | 0.0209 |
| 169.9 | A | 0.2339 | 1.564 | 0.0000 | 0.1351 |
| 171.0 | A | 0.1158 | 1.401 | -0.0007 | 0.0580 |
| 172.5 | A | 0.2283 | 1.415 | -0.0025 | 0.0598 |
| 174.0 | A | 0.0661 | 0.964 | -0.0055 | 0.0152 |
| 175.3 | A | 0.1652 | 1.641 | -0.0062 | 0.0726 |
| 178.1 | A | 0.2115 | 0.995 | -0.0165 | 0.0543 |
| 178.6 | A | 0.0944 | 1.417 | -0.0133 | 0.0232 |
| 181.4 | A | 0.2005 | 1.277 | 0.0390 | 0.0448 |
| 181.9 | A | 0.1054 | 1.262 | 0.0015 | 0.0332 |
| 183.0 | A | 0.1975 | 0.853 | 0.0468 | 0.0468 |
| 184.6 | A | 0.1106 | 1.185 | 0.0038 | 0.0340 |
| 185.3 | A | 0.0616 | 0.911 | 0.0039 | 0.0127 |
| 187.0 | A | 0.0710 | 0.961 | -0.0063 | 0.0173 |
| 188.1 | A | 0.0244 | 1.251 | 0.0055 | 0.0055 |
| 188.7 | A | 0.1341 | 0.661 | -0.0066 | 0.0246 |
| 189.5 | A | 0.1874 | 0.730 | -0.0038 | 0.0304 |
| 191.1 | A | 0.0854 | 0.567 | -0.0003 | 0.0182 |
| 192.4 | A | 0.1956 | 1.586 | 0.0989 | 0.0989 |
| 192.9 | A | 0.1385 | 0.843 | 0.0048 | 0.0246 |
| 193.8 | A | 0.0761 | 0.538 | -0.0006 | 0.0117 |
| 196.4 | A | 0.1842 | 0.428 | 0.0068 | 0.0250 |
| 200.1 | A | 0.0896 | 0.729 | -0.0001 | 0.0156 |
| 202.2 | A | 0.0351 | 0.932 | -0.0042 | 0.0056 |
| 202.7 | A | 0.0306 | 0.420 | 0.0000 | 0.0027 |
| 204.6 | A | 0.1047 | 0.300 | -0.0011 | 0.0061 |
| 206.9 | A | 0.0766 | 0.671 | 0.0028 | 0.0133 |
| 210.2 | A | 0.2403 | 0.797 | -0.0117 | 0.0369 |
| 213.0 | A | 0.3105 | 1.370 | -0.0921 | 0.0921 |
| 215.9 | A | 0.1309 | 1.593 | 0.0246 | 0.0320 |
| 217.8 | A | 0.2196 | 0.943 | -0.0533 | 0.0533 |
| 227.8 | A | 0.1079 | 1.992 | 0.0357 | 0.0357 |
| 232.1 | A | 0.2504 | 2.509 | 0.0213 | 0.1267 |
| 234.8 | A | 0.1603 | 2.070 | -0.0109 | 0.0538 |
| 244.3 | A | 0.8273 | 1.337 | 0.1270 | 0.1890 |
| 251.1 | A | 0.6793 | 0.992 | -0.0540 | 0.0631 |
| 264.6 | A | 0.5603 | 0.901 | -0.0010 | 0.0910 |
| 276.2 | A | 0.7290 | 0.313 | 0.0177 | 0.0238 |
| 283.3 | A | 0.5203 | 2.132 | -0.0580 | 0.0946 |
| 287.2 | A | 0.4203 | 1.286 | -0.0610 | 0.0610 |
| 291.0 | A | 0.3969 | 0.852 | -0.0022 | 0.0286 |
| 302.8 | A | 0.5216 | 0.883 | 0.0358 | 0.0537 |
| 312.8 | A | 0.2392 | 0.983 | -0.0065 | 0.0145 |
| 315.5 | A | 0.1417 | 1.835 | -0.0018 | 0.0302 |
| 324.2 | A | 0.2679 | 2.620 | 0.0030 | 0.0867 |
| 327.4 | A | 0.3002 | 0.924 | -0.0249 | 0.0249 |
| 335.1 | A | 0.1750 | 2.023 | 0.0012 | 0.0278 |
| 344.1 | A | 0.5785 | 1.669 | -0.0058 | 0.0978 |
| 357.6 | A | 0.1574 | 2.579 | 0.0293 | 0.0293 |
| 362.0 | A | 0.2016 | 1.000 | 0.0011 | 0.0125 |
| 372.1 | A | 0.1897 | 3.944 | 0.0121 | 0.0609 |
| 457.1 | A | 0.0596 | 1.604 | 0.0023 | 0.0032 |
| 505.8 | A | 0.8708 | 1.012 | 0.0011 | 0.0262 |
| 544.1 | A | 0.7562 | 0.910 | 0.0014 | 0.0231 |
| 654.2 | A | 0.2063 | 3.750 | 0.0105 | 0.0181 |

Together with the electrons' part, the tensor at zero strain is:

```
 0.529  -0.196  -0.288
-0.457   0.394  -0.261
 0.032  -0.017   0.175
-0.244  -0.043  -0.203
-0.245  -0.089  -0.028
 0.021  -0.202  -0.009
```

So r₁₁ is 0.159 from the electrons plus 0.370 from the ions, or 0.529 pm/V. The estimate for d gives an error of 0.003, an error of 0.282 Å² in each atom's Raman slopes 0.133, the tests of the frequencies 0.001 and the error of ε∞ 0.004, which is 0.133 in quadrature. A slow field also strains the crystal, which adds a part that isn't included. The light's frequency is taken as zero.

The error bars are numerical, and rounded up. They leave out the functional's own error, which is usually the larger, and all effects of temperature.
